# Local structure and the atoms' vibrations: Sr6Eu3Mn2CoCl24, polymorph S970

The nominal charges in Sr6Eu3Mn2CoCl24 are Sr +2, Eu +2, Mn +2, Co +2 and Cl -1.

Local structure and the atoms' vibrations of polymorph S970: near contacts, from the learned potential's harmonic phonons
| Pair | Contacts in the primitive cell | Mean length (Å) | Static variance (Å²) | Thermal σ² at 20 K (Å²) | At 300 K | Range of lengths (Å) | Range of σ² at 300 K |
| --- | --- | --- | --- | --- | --- | --- | --- |
| Mn–Cl | 11 | 2.513 | 0.0038 | 0.0038 | 0.0095 | 2.398 to 2.643 | 0.0056 to 0.0152 |
| Co–Cl | 6 | 2.478 | 0.0052 | 0.0042 | 0.0115 | 2.388 to 2.576 | 0.0074 to 0.0161 |
| Sr–Cl | 49 | 3.035 | 0.0199 | 0.0048 | 0.0187 | 2.856 to 3.528 | 0.0087 to 0.1134 |
| Eu–Cl | 24 | 3.006 | 0.0078 | 0.0041 | 0.0148 | 2.860 to 3.175 | 0.0084 to 0.0245 |

The atoms' vibrations in S970, where β is the reduced partition function ratio for a nominal isotope one unit heavier than the element's mean mass
| Element | Kinetic energy at 300 K (meV) | Mean force constant (N/m) | 1000 ln β per mass unit at 300 K | At 600 K |
| --- | --- | --- | --- | --- |
| Cl | 40.98 | 63 | 2.33 | 0.59 |
| Mn | 40.94 | 96 | 1.49 | 0.38 |
| Co | 40.69 | 91 | 1.24 | 0.31 |
| Sr | 39.80 | 72 | 0.45 | 0.11 |
| Eu | 39.41 | 76 | 0.16 | 0.04 |

Limits and warnings
The motion is harmonic, so the peaks are symmetric. These values have no error bar of their own.
The potential has no spins, so magnetic order, its heat capacity and its coupling to the lattice are left out.
In S970 53% of the rms force at 600 K isn't harmonic, so its values at that temperature and above are rough.
No separate long-range electric term is added to the phonons, so the splitting of longitudinal from transverse optical modes is missing at Γ and rough near it.
The Sr–Cl shell has no clear end, as the next distance after 3.528 Å is 3.723 Å.
Neutrons are strongly absorbed by natural Eu, and that absorption is left out.

Wall time and hardware
The phonons, the pair distributions and the neutron spectra together, in the learned potential, for S970 (36 atoms in the cell): 14 s on one H100 and 20 CPU cores, both shared with up to five other calculations.
